# Phonons of F1-1 in DFT: RbMg2Tl4HgI10

Calculated with VASP (r²SCAN+rVV10) and phonopy.

## The displacements

| Run | Atom | Displacement (Å) | Energy above the undisplaced cell (meV) | Restoring force over displacement (eV/Å²) | Electronic steps |
| --- | --- | --- | --- | --- | --- |
| 1 | Mg 1 | 0.0200 −0.0001 −0.0000 | 1.32 | 5.540 | 14 |
| 2 | Mg 1 | 0.0048 0.0194 −0.0000 | 1.41 | 5.802 | 14 |
| 3 | Mg 1 | 0.0000 0.0000 0.0200 | 1.41 | 5.070 | 14 |
| 4 | Mg 2 | 0.0200 −0.0001 −0.0000 | 0.96 | 5.751 | 14 |
| 5 | Mg 2 | 0.0048 0.0194 −0.0000 | 0.97 | 5.499 | 14 |
| 6 | Mg 2 | 0.0000 0.0000 0.0200 | 0.41 | 4.496 | 12 |
| 7 | Mg 3 | 0.0200 −0.0001 −0.0000 | 0.84 | 5.207 | 14 |
| 8 | Mg 3 | 0.0048 0.0194 −0.0000 | 0.84 | 5.458 | 14 |
| 9 | Mg 3 | 0.0000 0.0000 0.0200 | 1.38 | 5.069 | 14 |
| 10 | Mg 4 | 0.0200 −0.0001 −0.0000 | 1.37 | 5.911 | 14 |
| 11 | Mg 4 | 0.0048 0.0194 −0.0000 | 1.29 | 5.797 | 14 |
| 12 | Mg 4 | 0.0000 0.0000 0.0200 | 0.41 | 4.486 | 12 |
| 13 | Rb 5 | 0.0200 −0.0001 −0.0000 | 0.16 | 0.818 | 14 |
| 14 | Rb 5 | 0.0048 0.0194 −0.0000 | 0.17 | 0.797 | 13 |
| 15 | Rb 5 | 0.0000 0.0000 0.0200 | 0.31 | 0.931 | 19 |
| 16 | Rb 6 | 0.0200 −0.0001 −0.0000 | 0.17 | 0.856 | 40 |
| 17 | Rb 6 | 0.0048 0.0194 −0.0000 | 0.17 | 0.778 | 13 |
| 18 | Rb 6 | 0.0000 0.0000 0.0200 | 0.41 | 1.400 | 12 |
| 19 | I 7 | 0.0200 −0.0001 −0.0000 | 0.72 | 2.284 | 15 |
| 20 | I 7 | 0.0048 0.0194 −0.0000 | 0.53 | 2.460 | 14 |
| 21 | I 7 | 0.0000 0.0000 0.0200 | 2.30 | 3.615 | 13 |
| 22 | I 8 | 0.0200 −0.0001 −0.0000 | 1.07 | 1.247 | 14 |
| 23 | I 8 | 0.0048 0.0194 −0.0000 | 0.80 | 5.187 | 12 |
| 24 | I 8 | 0.0000 0.0000 0.0200 | −1.54 | 0.873 | 14 |
| 25 | I 9 | 0.0200 −0.0001 −0.0000 | −0.84 | 1.478 | 12 |
| 26 | I 9 | 0.0048 0.0194 −0.0000 | 1.32 | 5.004 | 12 |
| 27 | I 9 | 0.0000 0.0000 0.0200 | 0.74 | 1.292 | 12 |
| 28 | I 10 | 0.0200 −0.0001 −0.0000 | 0.64 | 2.255 | 40 |
| 29 | I 10 | 0.0048 0.0194 −0.0000 | 0.73 | 2.192 | 14 |
| 30 | I 10 | 0.0000 0.0000 0.0200 | 4.49 | 3.345 | 13 |
| 31 | I 11 | 0.0200 −0.0001 −0.0000 | 0.27 | 1.170 | 13 |
| 32 | I 11 | 0.0048 0.0194 −0.0000 | 0.33 | 1.168 | 14 |
| 33 | I 11 | 0.0000 0.0000 0.0200 | 0.34 | 2.214 | 12 |
| 34 | I 12 | 0.0200 −0.0001 −0.0000 | −0.21 | 4.375 | 14 |
| 35 | I 12 | 0.0048 0.0194 −0.0000 | −0.03 | 4.451 | 12 |
| 36 | I 12 | 0.0000 0.0000 0.0200 | −0.05 | 1.665 | 14 |
| 37 | I 13 | 0.0200 −0.0001 −0.0000 | 0.19 | 1.145 | 13 |
| 38 | I 13 | 0.0048 0.0194 −0.0000 | 0.13 | 1.157 | 12 |
| 39 | I 13 | 0.0000 0.0000 0.0200 | 0.35 | 2.236 | 14 |
| 40 | I 14 | 0.0200 −0.0001 −0.0000 | 2.00 | 4.603 | 14 |
| 41 | I 14 | 0.0048 0.0194 −0.0000 | 1.85 | 4.660 | 14 |
| 42 | I 14 | 0.0000 0.0000 0.0200 | −0.07 | 1.668 | 13 |
| 43 | I 15 | 0.0200 −0.0001 −0.0000 | 1.44 | 5.386 | 12 |
| 44 | I 15 | 0.0048 0.0194 −0.0000 | −0.64 | 1.368 | 14 |
| 45 | I 15 | 0.0000 0.0000 0.0200 | −1.52 | 1.281 | 13 |
| 46 | I 16 | 0.0200 −0.0001 −0.0000 | 0.84 | 4.859 | 20 |
| 47 | I 16 | 0.0048 0.0194 −0.0000 | 1.29 | 1.502 | 40 |
| 48 | I 16 | 0.0000 0.0000 0.0200 | 0.47 | 0.907 | 14 |
| 49 | I 17 | 0.0200 −0.0001 −0.0000 | 0.67 | 5.099 | 14 |
| 50 | I 17 | 0.0048 0.0194 −0.0000 | 1.21 | 1.365 | 14 |
| 51 | I 17 | 0.0000 0.0000 0.0200 | −1.55 | 1.335 | 13 |
| 52 | I 18 | 0.0200 −0.0001 −0.0000 | 1.16 | 5.126 | 15 |
| 53 | I 18 | 0.0048 0.0194 −0.0000 | −0.69 | 1.488 | 13 |
| 54 | I 18 | 0.0000 0.0000 0.0200 | 0.46 | 0.892 | 12 |
| 55 | I 19 | 0.0200 −0.0001 −0.0000 | −0.60 | 1.260 | 14 |
| 56 | I 19 | 0.0048 0.0194 −0.0000 | 1.31 | 5.453 | 13 |
| 57 | I 19 | 0.0000 0.0000 0.0200 | −1.56 | 0.869 | 14 |
| 58 | I 20 | 0.0200 −0.0001 −0.0000 | 0.64 | 2.116 | 14 |
| 59 | I 20 | 0.0048 0.0194 −0.0000 | 0.56 | 2.152 | 14 |
| 60 | I 20 | 0.0000 0.0000 0.0200 | −2.79 | 3.686 | 12 |
| 61 | I 21 | 0.0200 −0.0001 −0.0000 | 0.67 | 2.391 | 12 |
| 62 | I 21 | 0.0048 0.0194 −0.0000 | 0.94 | 2.322 | 22 |
| 63 | I 21 | 0.0000 0.0000 0.0200 | −0.67 | 3.552 | 13 |
| 64 | I 22 | 0.0200 −0.0001 −0.0000 | 1.45 | 1.499 | 27 |
| 65 | I 22 | 0.0048 0.0194 −0.0000 | 0.63 | 4.749 | 15 |
| 66 | I 22 | 0.0000 0.0000 0.0200 | 0.73 | 1.303 | 14 |
| 67 | I 23 | 0.0200 −0.0001 −0.0000 | 0.22 | 2.276 | 14 |
| 68 | I 23 | 0.0048 0.0194 −0.0000 | 0.46 | 2.441 | 14 |
| 69 | I 23 | 0.0000 0.0000 0.0200 | 2.34 | 3.609 | 12 |
| 70 | I 24 | 0.0200 −0.0001 −0.0000 | 0.27 | 2.267 | 15 |
| 71 | I 24 | 0.0048 0.0194 −0.0000 | 0.15 | 2.203 | 15 |
| 72 | I 24 | 0.0000 0.0000 0.0200 | 4.50 | 3.339 | 13 |
| 73 | I 25 | 0.0200 −0.0001 −0.0000 | 0.30 | 2.400 | 14 |
| 74 | I 25 | 0.0048 0.0194 −0.0000 | −0.02 | 2.305 | 14 |
| 75 | I 25 | 0.0000 0.0000 0.0200 | −0.65 | 3.501 | 19 |
| 76 | I 26 | 0.0200 −0.0001 −0.0000 | 0.21 | 2.135 | 13 |
| 77 | I 26 | 0.0048 0.0194 −0.0000 | 0.31 | 2.145 | 14 |
| 78 | I 26 | 0.0000 0.0000 0.0200 | −2.78 | 3.689 | 12 |
| 79 | Hg 27 | 0.0200 −0.0001 −0.0000 | 2.08 | 9.653 | 21 |
| 80 | Hg 27 | 0.0048 0.0194 −0.0000 | 2.27 | 9.763 | 16 |
| 81 | Hg 27 | 0.0000 0.0000 0.0200 | 0.31 | 1.007 | 12 |
| 82 | Hg 28 | 0.0200 −0.0001 −0.0000 | 1.71 | 9.541 | 14 |
| 83 | Hg 28 | 0.0048 0.0194 −0.0000 | 1.57 | 9.660 | 16 |
| 84 | Hg 28 | 0.0000 0.0000 0.0200 | 0.31 | 1.029 | 12 |
| 85 | Tl 29 | 0.0200 −0.0001 −0.0000 | −0.58 | 1.350 | 13 |
| 86 | Tl 29 | 0.0048 0.0194 −0.0000 | 1.17 | 1.295 | 18 |
| 87 | Tl 29 | 0.0000 0.0000 0.0200 | 0.04 | 0.997 | 13 |
| 88 | Tl 30 | 0.0200 −0.0001 −0.0000 | 1.31 | 1.325 | 11 |
| 89 | Tl 30 | 0.0048 0.0194 −0.0000 | −0.64 | 1.253 | 12 |
| 90 | Tl 30 | 0.0000 0.0000 0.0200 | 0.14 | 0.656 | 12 |
| 91 | Tl 31 | 0.0200 −0.0001 −0.0000 | 1.12 | 1.303 | 11 |
| 92 | Tl 31 | 0.0048 0.0194 −0.0000 | −0.63 | 1.371 | 12 |
| 93 | Tl 31 | 0.0000 0.0000 0.0200 | 0.05 | 1.037 | 11 |
| 94 | Tl 32 | 0.0200 −0.0001 −0.0000 | −0.79 | 1.331 | 15 |
| 95 | Tl 32 | 0.0048 0.0194 −0.0000 | 1.14 | 1.248 | 15 |
| 96 | Tl 32 | 0.0000 0.0000 0.0200 | 0.14 | 0.648 | 12 |
| 97 | Tl 33 | 0.0200 −0.0001 −0.0000 | 0.07 | 0.403 | 40 |
| 98 | Tl 33 | 0.0048 0.0194 −0.0000 | 0.13 | 0.630 | 11 |
| 99 | Tl 33 | 0.0000 0.0000 0.0200 | 0.22 | 0.726 | 13 |
| 100 | Tl 34 | 0.0200 −0.0001 −0.0000 | 0.20 | 0.968 | 15 |
| 101 | Tl 34 | 0.0048 0.0194 −0.0000 | 0.18 | 0.857 | 40 |
| 102 | Tl 34 | 0.0000 0.0000 0.0200 | −3.44 | 1.173 | 13 |
| 103 | Tl 35 | 0.0200 −0.0001 −0.0000 | 0.23 | 1.154 | 12 |
| 104 | Tl 35 | 0.0048 0.0194 −0.0000 | 0.26 | 1.266 | 13 |
| 105 | Tl 35 | 0.0000 0.0000 0.0200 | 4.28 | 1.293 | 14 |
| 106 | Tl 36 | 0.0200 −0.0001 −0.0000 | 0.18 | 0.917 | 13 |
| 107 | Tl 36 | 0.0048 0.0194 −0.0000 | 0.23 | 1.127 | 12 |
| 108 | Tl 36 | 0.0000 0.0000 0.0200 | 5.16 | 0.776 | 11 |
| 109 | Mg 1 | −0.0200 0.0001 0.0000 | 0.87 | 5.348 | 14 |
| 110 | Mg 1 | −0.0048 −0.0194 0.0000 | 0.84 | 5.434 | 12 |
| 111 | Mg 1 | −0.0000 −0.0000 −0.0200 | 0.62 | 5.065 | 13 |
| 112 | Mg 2 | −0.0200 0.0001 0.0000 | 1.38 | 5.945 | 14 |
| 113 | Mg 2 | −0.0048 −0.0194 0.0000 | 1.30 | 5.739 | 14 |
| 114 | Mg 2 | −0.0000 −0.0000 −0.0200 | 1.39 | 4.493 | 14 |
| 115 | Mg 3 | −0.0200 0.0001 0.0000 | 1.34 | 5.637 | 14 |
| 116 | Mg 3 | −0.0048 −0.0194 0.0000 | 1.42 | 5.810 | 12 |
| 117 | Mg 3 | −0.0000 −0.0000 −0.0200 | 0.65 | 5.065 | 12 |
| 118 | Mg 4 | −0.0200 0.0001 0.0000 | 0.94 | 5.654 | 14 |
| 119 | Mg 4 | −0.0048 −0.0194 0.0000 | 0.97 | 5.430 | 14 |
| 120 | Mg 4 | −0.0000 −0.0000 −0.0200 | 1.38 | 4.495 | 13 |
| 121 | Rb 5 | −0.0200 0.0001 0.0000 | 0.16 | 0.839 | 13 |
| 122 | Rb 5 | −0.0048 −0.0194 0.0000 | 0.16 | 0.821 | 15 |
| 123 | Rb 5 | −0.0000 −0.0000 −0.0200 | 0.06 | 0.951 | 13 |
| 124 | Rb 6 | −0.0200 0.0001 0.0000 | 0.17 | 0.854 | 40 |
| 125 | Rb 6 | −0.0048 −0.0194 0.0000 | 0.15 | 0.807 | 12 |
| 126 | Rb 6 | −0.0000 −0.0000 −0.0200 | 0.13 | 1.363 | 20 |
| 127 | I 7 | −0.0200 0.0001 0.0000 | 0.19 | 2.278 | 12 |
| 128 | I 7 | −0.0048 −0.0194 0.0000 | 0.45 | 2.450 | 13 |
| 129 | I 7 | −0.0000 −0.0000 −0.0200 | −0.83 | 3.769 | 14 |
| 130 | I 8 | −0.0200 0.0001 0.0000 | −0.57 | 1.260 | 14 |
| 131 | I 8 | −0.0048 −0.0194 0.0000 | 1.33 | 5.452 | 14 |
| 132 | I 8 | −0.0000 −0.0000 −0.0200 | 1.89 | 0.883 | 17 |
| 133 | I 9 | −0.0200 0.0001 0.0000 | 1.44 | 1.495 | 20 |
| 134 | I 9 | −0.0048 −0.0194 0.0000 | 0.63 | 4.751 | 14 |
| 135 | I 9 | −0.0000 −0.0000 −0.0200 | −0.22 | 1.304 | 14 |
| 136 | I 10 | −0.0200 0.0001 0.0000 | 0.26 | 2.264 | 40 |
| 137 | I 10 | −0.0048 −0.0194 0.0000 | 0.15 | 2.200 | 14 |
| 138 | I 10 | −0.0000 −0.0000 −0.0200 | −3.12 | 3.526 | 12 |
| 139 | I 11 | −0.0200 0.0001 0.0000 | 0.18 | 1.140 | 12 |
| 140 | I 11 | −0.0048 −0.0194 0.0000 | 0.13 | 1.153 | 12 |
| 141 | I 11 | −0.0000 −0.0000 −0.0200 | 0.55 | 2.247 | 13 |
| 142 | I 12 | −0.0200 0.0001 0.0000 | 2.00 | 4.590 | 14 |
| 143 | I 12 | −0.0048 −0.0194 0.0000 | 1.85 | 4.676 | 14 |
| 144 | I 12 | −0.0000 −0.0000 −0.0200 | 0.72 | 1.672 | 14 |
| 145 | I 13 | −0.0200 0.0001 0.0000 | 0.27 | 1.151 | 14 |
| 146 | I 13 | −0.0048 −0.0194 0.0000 | 0.33 | 1.154 | 13 |
| 147 | I 13 | −0.0000 −0.0000 −0.0200 | 0.55 | 2.248 | 14 |
| 148 | I 14 | −0.0200 0.0001 0.0000 | −0.20 | 4.389 | 15 |
| 149 | I 14 | −0.0048 −0.0194 0.0000 | −0.03 | 4.449 | 13 |
| 150 | I 14 | −0.0000 −0.0000 −0.0200 | 0.73 | 1.667 | 14 |
| 151 | I 15 | −0.0200 0.0001 0.0000 | 0.65 | 5.103 | 15 |
| 152 | I 15 | −0.0048 −0.0194 0.0000 | 1.18 | 1.369 | 13 |
| 153 | I 15 | −0.0000 −0.0000 −0.0200 | 2.03 | 1.279 | 14 |
| 154 | I 16 | −0.0200 0.0001 0.0000 | 1.16 | 5.123 | 13 |
| 155 | I 16 | −0.0048 −0.0194 0.0000 | −0.69 | 1.488 | 40 |
| 156 | I 16 | −0.0000 −0.0000 −0.0200 | −0.10 | 0.947 | 12 |
| 157 | I 17 | −0.0200 0.0001 0.0000 | 1.43 | 5.380 | 15 |
| 158 | I 17 | −0.0048 −0.0194 0.0000 | −0.67 | 1.367 | 14 |
| 159 | I 17 | −0.0000 −0.0000 −0.0200 | 2.06 | 1.311 | 13 |
| 160 | I 18 | −0.0200 0.0001 0.0000 | 0.84 | 4.872 | 14 |
| 161 | I 18 | −0.0048 −0.0194 0.0000 | 1.27 | 1.515 | 13 |
| 162 | I 18 | −0.0000 −0.0000 −0.0200 | −0.10 | 0.925 | 12 |
| 163 | I 19 | −0.0200 0.0001 0.0000 | 1.09 | 1.247 | 13 |
| 164 | I 19 | −0.0048 −0.0194 0.0000 | 0.82 | 5.185 | 14 |
| 165 | I 19 | −0.0000 −0.0000 −0.0200 | 1.91 | 0.868 | 12 |
| 166 | I 20 | −0.0200 0.0001 0.0000 | 0.20 | 2.117 | 14 |
| 167 | I 20 | −0.0048 −0.0194 0.0000 | 0.30 | 2.150 | 14 |
| 168 | I 20 | −0.0000 −0.0000 −0.0200 | 4.23 | 3.544 | 14 |
| 169 | I 21 | −0.0200 0.0001 0.0000 | 0.28 | 2.398 | 14 |
| 170 | I 21 | −0.0048 −0.0194 0.0000 | −0.01 | 2.303 | 14 |
| 171 | I 21 | −0.0000 −0.0000 −0.0200 | 2.06 | 3.410 | 13 |
| 172 | I 22 | −0.0200 0.0001 0.0000 | −0.85 | 1.480 | 14 |
| 173 | I 22 | −0.0048 −0.0194 0.0000 | 1.32 | 5.008 | 14 |
| 174 | I 22 | −0.0000 −0.0000 −0.0200 | −0.24 | 1.255 | 24 |
| 175 | I 23 | −0.0200 0.0001 0.0000 | 0.70 | 2.290 | 14 |
| 176 | I 23 | −0.0048 −0.0194 0.0000 | 0.52 | 2.451 | 14 |
| 177 | I 23 | −0.0000 −0.0000 −0.0200 | −0.86 | 3.764 | 13 |
| 178 | I 24 | −0.0200 0.0001 0.0000 | 0.63 | 2.256 | 14 |
| 179 | I 24 | −0.0048 −0.0194 0.0000 | 0.73 | 2.190 | 14 |
| 180 | I 24 | −0.0000 −0.0000 −0.0200 | −3.13 | 3.516 | 13 |
| 181 | I 25 | −0.0200 0.0001 0.0000 | 0.66 | 2.417 | 15 |
| 182 | I 25 | −0.0048 −0.0194 0.0000 | 0.94 | 2.304 | 13 |
| 183 | I 25 | −0.0000 −0.0000 −0.0200 | 2.04 | 3.415 | 14 |
| 184 | I 26 | −0.0200 0.0001 0.0000 | 0.64 | 2.097 | 12 |
| 185 | I 26 | −0.0048 −0.0194 0.0000 | 0.55 | 2.132 | 12 |
| 186 | I 26 | −0.0000 −0.0000 −0.0200 | 4.23 | 3.562 | 13 |
| 187 | Hg 27 | −0.0200 0.0001 0.0000 | 1.74 | 9.513 | 13 |
| 188 | Hg 27 | −0.0048 −0.0194 0.0000 | 1.61 | 9.631 | 15 |
| 189 | Hg 27 | −0.0000 −0.0000 −0.0200 | 0.09 | 1.031 | 14 |
| 190 | Hg 28 | −0.0200 0.0001 0.0000 | 2.09 | 9.519 | 12 |
| 191 | Hg 28 | −0.0048 −0.0194 0.0000 | 2.33 | 9.763 | 11 |
| 192 | Hg 28 | −0.0000 −0.0000 −0.0200 | 0.09 | 1.024 | 14 |
| 193 | Tl 29 | −0.0200 0.0001 0.0000 | 1.11 | 1.304 | 12 |
| 194 | Tl 29 | −0.0048 −0.0194 0.0000 | −0.63 | 1.373 | 15 |
| 195 | Tl 29 | −0.0000 −0.0000 −0.0200 | 0.32 | 0.824 | 14 |
| 196 | Tl 30 | −0.0200 0.0001 0.0000 | −0.79 | 1.311 | 12 |
| 197 | Tl 30 | −0.0048 −0.0194 0.0000 | 1.14 | 1.256 | 15 |
| 198 | Tl 30 | −0.0000 −0.0000 −0.0200 | 0.15 | 0.797 | 12 |
| 199 | Tl 31 | −0.0200 0.0001 0.0000 | −0.59 | 1.329 | 12 |
| 200 | Tl 31 | −0.0048 −0.0194 0.0000 | 1.17 | 1.308 | 14 |
| 201 | Tl 31 | −0.0000 −0.0000 −0.0200 | 0.31 | 0.884 | 14 |
| 202 | Tl 32 | −0.0200 0.0001 0.0000 | 1.32 | 1.314 | 11 |
| 203 | Tl 32 | −0.0048 −0.0194 0.0000 | −0.64 | 1.267 | 15 |
| 204 | Tl 32 | −0.0000 −0.0000 −0.0200 | 0.14 | 0.714 | 14 |
| 205 | Tl 33 | −0.0200 0.0001 0.0000 | 0.09 | 0.421 | 40 |
| 206 | Tl 33 | −0.0048 −0.0194 0.0000 | 0.13 | 0.611 | 12 |
| 207 | Tl 33 | −0.0000 −0.0000 −0.0200 | 0.05 | 0.700 | 19 |
| 208 | Tl 34 | −0.0200 0.0001 0.0000 | 0.20 | 0.988 | 27 |
| 209 | Tl 34 | −0.0048 −0.0194 0.0000 | 0.17 | 0.849 | 40 |
| 210 | Tl 34 | −0.0000 −0.0000 −0.0200 | 3.92 | 1.146 | 17 |
| 211 | Tl 35 | −0.0200 0.0001 0.0000 | 0.23 | 1.176 | 10 |
| 212 | Tl 35 | −0.0048 −0.0194 0.0000 | 0.25 | 1.257 | 16 |
| 213 | Tl 35 | −0.0000 −0.0000 −0.0200 | −3.77 | 1.237 | 12 |
| 214 | Tl 36 | −0.0200 0.0001 0.0000 | 0.19 | 0.927 | 12 |
| 215 | Tl 36 | −0.0048 −0.0194 0.0000 | 0.23 | 1.121 | 12 |
| 216 | Tl 36 | −0.0000 −0.0000 −0.0200 | −4.85 | 0.735 | 13 |

## The run that the report quotes

```
DAV:  15    -0.108741921439E+04    0.11986E-04   -0.30591E-05   544   0.182E-02    0.283E-01
DAV:  16    -0.108741920729E+04    0.70959E-05   -0.97303E-06   536   0.143E-02    0.183E-01
DAV:  17    -0.108741920344E+04    0.38588E-05   -0.59146E-06   432   0.956E-03    0.139E-01
DAV:  18    -0.108741920357E+04   -0.12928E-06   -0.63170E-05   600   0.293E-02    0.156E-01
DAV:  19    -0.108741920014E+04    0.34255E-05   -0.90747E-06   448   0.163E-02    0.108E-01
DAV:  20    -0.108741919792E+04    0.22233E-05   -0.60496E-06   432   0.105E-02    0.347E-02
DAV:  21    -0.108741919829E+04   -0.37208E-06   -0.79431E-07   232   0.654E-03
   1 F= -.10874192E+04 E0= -.10874192E+04  d E =-.321200E-28
```

```
  FREE ENERGIE OF THE ION-ELECTRON SYSTEM (eV)
  ---------------------------------------------------
  free  energy   TOTEN  =     -1087.41919829 eV

  energy  without entropy=    -1087.41919829  energy(sigma->0) =    -1087.41919829
 POSITION                                       TOTAL-FORCE (eV/Angst)
 -----------------------------------------------------------------------------------
      0.21196      0.26888     10.08931        -0.008074     -0.010629     -0.022033
      0.20523      0.27704      3.31787         0.011129      0.004840      0.025600
      6.77946      5.48775     10.08871         0.011007      0.009381     -0.018107
      6.78838      5.47713      3.31736        -0.012821     -0.004340      0.022631
      4.75958      7.98941      6.66556         0.000401     -0.000639     -0.006187
      8.75631      2.86527      6.68785        -0.000595     -0.000906     -0.006068
     11.94479      9.29682     12.13831        -0.015535      0.001906     -0.074325
      6.80486      8.18989      3.32072        -0.040398      0.023773      0.085019
      6.67491      2.75984      9.90348         0.057161     -0.031928     -0.020545
      1.53695      1.34740      5.47644        -0.009128     -0.011643     -0.190859
      1.55450      5.46892      6.69759        -0.002708     -0.004383      0.005767
      1.42133      5.34410      0.16332         0.047418      0.034690      0.019166
      5.43825      0.28690      6.69885         0.002252      0.004538      0.005182
      5.57018      0.40657      0.16456         0.014097      0.018845      0.019953
      8.09984      0.90682      3.49475        -0.019349      0.051856      0.085097
      5.42346      9.92875     10.08007         0.006867     -0.052290     -0.013311
      9.40988      4.82092      3.49100         0.019912     -0.053527      0.087344
      4.09757      6.05135     10.08008        -0.008876      0.052640     -0.012854
      2.71247      7.78806      3.31780         0.041674     -0.023527      0.085215
      8.09381      6.48318      7.89548        -0.009819     -0.003299      0.176136
      5.28777      4.49388      1.27408        -0.007850     -0.023608      0.068015
     10.83389      2.96571      9.90260        -0.057914      0.032240     -0.021684
      8.09309      6.65059     12.13869         0.014405     -0.003503     -0.078870
      5.45751      4.40721      5.47693         0.007956      0.011648     -0.191069
      1.70650      1.25723      1.27363         0.009278      0.023425      0.066660
     11.94224      9.46686      7.89502         0.010673      0.002936      0.176700
      7.77188      2.03537      0.19159        -0.202214     -0.156675     -0.006993
      9.75841      3.67872      0.19140         0.131940      0.112019     -0.005795
      4.63238      1.40709      3.60457         0.042814     -0.056622      0.004171
      8.89610      9.42421      9.84204        -0.053532      0.059801      0.002058
      2.36226      4.34720      3.60463        -0.041333      0.056334      0.007446
     11.13968      6.52476      9.84342         0.052221     -0.058963     -0.001977
      4.76056      7.98718      0.21766         0.003259     -0.000141     -0.003868
      3.49684      2.87809      7.99957         0.000843     -0.000626      0.184222
      3.49693      2.87853     11.78319         0.005300     -0.003649     -0.201798
     10.01765      7.97508      5.10667        -0.000459      0.000026     -0.250037
 -----------------------------------------------------------------------------------
    total drift:                               -0.002403      0.001755     -0.001915
```
